# More states and competing phases in DFT: NaInAgHgO2

DFT here is VASP in r²SCAN+rVV10.

In2O3, as DFT relaxed it:
Ia-3; a 10.134, b 10.134, c 10.134, α 90.0, β 90.0, γ 90.0
In 24d 0.250 0.034 0.500
In 8b 0.750 0.250 0.250
O 48e 0.155 0.382 0.390
In has 6 O at 2.13–2.23 Å.

The relaxation of In2O3 on the coarser k-mesh, printed by the script:
step   energy/eV  volume/Å³  force/(eV/Å)  pressure/GPa  cycles
   1  -570.40083    523.722        0.0352        -1.106      22
   2  -570.41623    520.315        0.0104        -0.056      14

VASP's OSZICAR for In2O3, on the final 3×3×3 k-mesh:
       N       E                     dE             d eps       ncg     rms          rms(c)
DAV:   1    -0.570500771693E+03   -0.57050E+03   -0.81873E+00  3064   0.281E+01    0.554E+00
DAV:   2    -0.570406405641E+03    0.94366E-01   -0.91279E-01  3560   0.114E+01    0.422E+00
DAV:   3    -0.570427686934E+03   -0.21281E-01   -0.29812E-01  3312   0.555E+00    0.317E+00
DAV:   4    -0.570435426710E+03   -0.77398E-02   -0.78084E-02  3544   0.501E+00    0.539E-01
DAV:   5    -0.570431410708E+03    0.40160E-02   -0.22275E-02  3240   0.299E+00    0.200E-01
DAV:   6    -0.570431518006E+03   -0.10730E-03   -0.34981E-03  3280   0.775E-01    0.404E-01
DAV:   7    -0.570431439174E+03    0.78832E-04   -0.30777E-04  2848   0.242E-01    0.687E-02
DAV:   8    -0.570431489556E+03   -0.50382E-04   -0.11617E-04  2056   0.150E-01    0.103E-01
DAV:   9    -0.570431479462E+03    0.10094E-04   -0.13389E-05  1472   0.916E-02
   1 F= -.57043148E+03 E0= -.57043148E+03  d E =-.958440E-22

HgO, as DFT relaxed it:
Pnma; a 6.643, b 5.510, c 3.526, α 90.0, β 90.0, γ 90.0
Hg 4c 0.615 0.750 0.749
O 4c 0.864 0.750 0.085
Hg has 2 O at 2.03–2.04 Å.

The relaxation of HgO on the coarser k-mesh, printed by the script:
step   energy/eV  volume/Å³  force/(eV/Å)  pressure/GPa  cycles
   1  -221.35669    133.957        0.0763        -1.792       9
   2  -221.37649    131.292        0.0732        -1.032      11
   3  -221.39059    128.233        0.0065         0.202      13
   4  -221.39096    128.588        0.0019         0.152      13
   5  -221.39083    129.062        0.0023        -0.042      12

VASP's OSZICAR for HgO, on the final 7×4×4 k-mesh:
       N       E                     dE             d eps       ncg     rms          rms(c)
DAV:   1    -0.221415066698E+03   -0.22142E+03   -0.15884E+00  6824   0.135E+01    0.219E+00
DAV:   2    -0.221392512932E+03    0.22554E-01   -0.14449E-01  8128   0.366E+00    0.125E+00
DAV:   3    -0.221391704601E+03    0.80833E-03   -0.10939E-02  7768   0.140E+00    0.513E-01
DAV:   4    -0.221391571851E+03    0.13275E-03   -0.11739E-03  7304   0.272E-01    0.102E-01
DAV:   5    -0.221391577754E+03   -0.59037E-05   -0.22545E-04  7704   0.161E-01    0.442E-02
DAV:   6    -0.221391578759E+03   -0.10043E-05   -0.20376E-05  5808   0.563E-02
   1 F= -.22139158E+03 E0= -.22139158E+03  d E =-.292835-116

Ag2Hg5, as DFT relaxed it:
P4/mbm; a 9.849, b 9.849, c 3.084, α 90.0, β 90.0, γ 90.0
Ag 4h 0.685 0.185 0.500
Hg 2d 0.500 0.000 0.000
Hg 8i 0.204 0.059 0.000
Ag has 12 neighbours at 2.97–3.08 Å; Hg has 10 neighbours at 2.95–3.31 Å.

The relaxation of Ag2Hg5 on the coarser k-mesh, printed by the script:
step   energy/eV  volume/Å³  force/(eV/Å)  pressure/GPa  cycles
   1  -561.34528    309.916         0.039        -1.845      10
   2   -561.4153    303.757        0.0505        -0.898      12
   3  -561.50463    299.179        0.0313         0.003      12
   4  -561.50755    297.907          0.03         0.342      13
   5  -561.50981    299.086        0.0072         0.096      15

VASP's OSZICAR for Ag2Hg5, on the final 11×4×4 k-mesh:
       N       E                     dE             d eps       ncg     rms          rms(c)
DAV:   1    -0.561683122513E+03   -0.56168E+03   -0.35282E+00 15328   0.155E+01    0.336E+00
DAV:   2    -0.561638046663E+03    0.45076E-01   -0.37726E-01 18504   0.448E+00    0.158E+00
DAV:   3    -0.561633338153E+03    0.47085E-02   -0.59418E-02 17688   0.121E+00    0.588E-01
DAV:   4    -0.561632693129E+03    0.64502E-03   -0.33364E-03 15064   0.531E-01    0.266E-01
DAV:   5    -0.561632595739E+03    0.97389E-04   -0.60740E-04 16768   0.179E-01    0.113E-01
DAV:   6    -0.561632509236E+03    0.86503E-04   -0.17947E-04 17112   0.735E-02    0.372E-02
DAV:   7    -0.561632520902E+03   -0.11666E-04   -0.11163E-05  9032   0.219E-02    0.207E-02
DAV:   8    -0.561632526829E+03   -0.59274E-05   -0.44307E-06  7264   0.129E-02    0.261E-03
DAV:   9    -0.561632530743E+03   -0.39138E-05   -0.15923E-06  6912   0.122E-02
   1 F= -.56163253E+03 E0= -.56162105E+03  d E =-.229615E-01

Ag8Hg3, as DFT relaxed it:
C2/m; a 9.383, b 4.200, c 10.377, α 90.0, β 103.9, γ 90.0
Ag 4i 0.225 0.500 0.089
Ag 4i 0.045 0.500 0.818
Ag 4i 0.319 0.500 0.729
Ag 4i 0.138 0.500 0.453
Hg 2a 0.000 0.000 0.000
Hg 4i 0.406 0.500 0.361
Ag has 12 neighbours at 2.90–3.01 Å; Hg has 12 neighbours at 2.90–3.01 Å.

The relaxation of Ag8Hg3 on the coarser k-mesh, printed by the script:
step   energy/eV  volume/Å³  force/(eV/Å)  pressure/GPa  cycles
   1  -296.05994    202.937        0.0475        -2.123      10
   2  -296.11138    200.351        0.0242        -0.955      11
   3  -296.12671    197.475         0.016         0.441      12
   4  -296.12719    198.286        0.0058        -0.026      15
   5  -296.12756    198.289        0.0149         0.193      13
   6  -296.12729    198.488        0.0098         -0.09      16
   7  -296.12751    198.437        0.0055        -0.055      15

VASP's OSZICAR for Ag8Hg3, on the final 9×7×4 k-mesh:
       N       E                     dE             d eps       ncg     rms          rms(c)
DAV:   1    -0.296285535246E+03   -0.29629E+03   -0.36123E+00 43368   0.161E+01    0.315E+00
DAV:   2    -0.296172363990E+03    0.11317E+00   -0.61786E-01 48320   0.841E+00    0.134E+00
DAV:   3    -0.296173941409E+03   -0.15774E-02   -0.50575E-02 50704   0.159E+00    0.712E-01
DAV:   4    -0.296171925351E+03    0.20161E-02   -0.48905E-03 39808   0.790E-01    0.182E-01
DAV:   5    -0.296171672254E+03    0.25310E-03   -0.79084E-04 54088   0.278E-01    0.737E-02
DAV:   6    -0.296171689037E+03   -0.16783E-04   -0.90412E-05 43264   0.691E-02    0.464E-02
DAV:   7    -0.296171701517E+03   -0.12480E-04   -0.51782E-06 23048   0.286E-02    0.214E-02
DAV:   8    -0.296171717816E+03   -0.16299E-04   -0.58207E-06 20864   0.266E-02    0.322E-03
DAV:   9    -0.296171720078E+03   -0.22626E-05   -0.32750E-06 19240   0.187E-02
   1 F= -.29617172E+03 E0= -.29616438E+03  d E =-.146729E-01

Ag2Hg, as DFT relaxed it:
Cmcm; a 3.045, b 15.018, c 4.816, α 90.0, β 90.0, γ 90.0
Ag 4c 0.500 0.777 0.750
Ag 4c 0.500 0.559 0.250
Hg 4c 0.000 0.610 0.750
Ag has 12 neighbours at 2.90–3.05 Å; Hg has 12 neighbours at 2.93–3.05 Å.

The relaxation of Ag2Hg on the coarser k-mesh, printed by the script:
step   energy/eV  volume/Å³  force/(eV/Å)  pressure/GPa  cycles
   1  -172.32562    112.384        0.0235        -1.801      10
   2  -172.34145    110.025        0.0191        -0.024      10
   3   -172.3461    109.794        0.0139         0.262      12
   4  -172.34685    110.124        0.0013         0.024      14

VASP's OSZICAR for Ag2Hg, on the final 11×7×5 k-mesh:
       N       E                     dE             d eps       ncg     rms          rms(c)
DAV:   1    -0.172490647762E+03   -0.17249E+03   -0.22526E+00 22313   0.153E+01    0.258E+00
DAV:   2    -0.172393701865E+03    0.96946E-01   -0.40463E-01 24416   0.922E+00    0.136E+00
DAV:   3    -0.172395151755E+03   -0.14499E-02   -0.31848E-02 24928   0.135E+00    0.817E-01
DAV:   4    -0.172393980712E+03    0.11710E-02   -0.39414E-03 21504   0.856E-01    0.126E-01
DAV:   5    -0.172393908437E+03    0.72275E-04   -0.58965E-04 25968   0.372E-01    0.585E-02
DAV:   6    -0.172393928893E+03   -0.20456E-04   -0.79678E-05 25152   0.916E-02    0.303E-02
DAV:   7    -0.172393933507E+03   -0.46142E-05   -0.59321E-06 15440   0.259E-02    0.912E-03
DAV:   8    -0.172393940659E+03   -0.71519E-05   -0.24506E-06 10800   0.193E-02    0.205E-03
DAV:   9    -0.172393942931E+03   -0.22717E-05   -0.10801E-06 10304   0.142E-02    0.101E-03
DAV:  10    -0.172393942789E+03    0.14119E-06   -0.60438E-07 10304   0.101E-02
   1 F= -.17239394E+03 E0= -.17239020E+03  d E =-.749402E-02

In2HgO4, as DFT relaxed it:
Fd-3m (origin choice 1); a 9.251, b 9.251, c 9.251, α 90.0, β 90.0, γ 90.0
In 16c 0.625 0.875 0.375
Hg 8b 0.250 0.750 0.250
O 32e 0.390 0.890 0.390
In has 6 O at 2.18 Å; Hg has 4 O at 2.25 Å.

The relaxation of In2HgO4 on the coarser k-mesh, printed by the script:
step   energy/eV  volume/Å³  force/(eV/Å)  pressure/GPa  cycles
   1  -252.92456    199.482        0.0152        -1.114      11
   2  -252.92998    197.899        0.0006         0.088      14

VASP's OSZICAR for In2HgO4, on the final 5×5×5 k-mesh:
       N       E                     dE             d eps       ncg     rms          rms(c)
DAV:   1    -0.253015919274E+03   -0.25302E+03   -0.37131E+00  3336   0.257E+01    0.377E+00
DAV:   2    -0.252941602572E+03    0.74317E-01   -0.52800E-01  3656   0.117E+01    0.281E+00
DAV:   3    -0.252946305532E+03   -0.47030E-02   -0.92957E-02  3648   0.470E+00    0.229E+00
DAV:   4    -0.252950022780E+03   -0.37172E-02   -0.18302E-02  3648   0.273E+00    0.648E-01
DAV:   5    -0.252950109039E+03   -0.86259E-04   -0.38561E-03  3288   0.158E+00    0.446E-01
DAV:   6    -0.252950154783E+03   -0.45744E-04   -0.74512E-04  3656   0.419E-01    0.258E-01
DAV:   7    -0.252950127773E+03    0.27010E-04   -0.13347E-04  3480   0.278E-01    0.189E-02
DAV:   8    -0.252950138716E+03   -0.10943E-04   -0.25503E-05  2400   0.790E-02    0.216E-02
DAV:   9    -0.252950137830E+03    0.88571E-06   -0.58625E-06  1776   0.790E-02
   1 F= -.25295014E+03 E0= -.25295014E+03  d E =-.365194E-25
